# Optical properties: HgXe2F6, polymorph S7

The nominal charges in HgXe2F6 are Hg +2, Xe +2 and F -1.

Optical properties of HgXe2F6 in polymorph S7
Structure: S7 (P1), 54 atoms
Method: independent electrons in r²SCAN+rVV10, shifted by 1.22 eV to HSE06's gap
Left out: excitons, local fields (not in the ±; a field response has them), transitions that need a phonon, spin–orbit coupling in the spectrum, bands over 25 eV up
Not converged: absorption just above the edge, and so its onset and a film's efficiency


VASP, diagonal of the static dielectric tensor before the shift (principal values and birefringence use the whole tensor)
     E(ev)        X           Y           Z
    0.000000    2.521043    2.486639    4.571961

VASP, HSE06's levels at the band edges (eV)
 k-point     1 :       0.0000    0.0000    0.0000
  band No.  band energies     occupation
    233      -1.5280      2.00000
    234      -1.4834      2.00000
    235       1.3165      0.00000
    236       1.9999      0.00000

Direct transitions in r²SCAN+rVV10, with oscillator strengths f along x, y, z
lowest: 1.575 eV at Γ, (Xe p 60% and F p 39%) → (Hg s 42%, F p 27%, Hg d 17% and F s 12%), f = 0.0015, 0.0000, 0.0003
lowest with f ≥ 0.05: 2.275 eV at (-0.1, 0.125, 0), (F p 54% and Hg d 36%) → (Hg s 44%, F p 30%, F s 11% and Hg d 11%), f = 0.0196, 0.2425, 0.0128

First and highest prominent peaks of the mean ε₂ below 13 eV
3.54 eV: 0.18, F p → Hg s 24% and F p → F p 17%
7.08 eV: 8.13, F p → Xe p 42% and F p → F p 33%
11.50 eV: 2.46, F p → Xe d 18% and Xe p → Xe d 14%

Colour of daylight after 10 µm (CIELAB)
after the shift: L* 100, a* 0, b* 0
with no shift: L* 53, a* 81, b* 64

Values (± is the change between k-meshes, and at least the last digit; the spectrum's two meshes share their count along a₃)
Gap in r²SCAN+rVV10 (eV): 1.58
Gap in HSE06 (eV): 2.80 ± 0.16
Least direct gap after the shift (eV): 2.80 ± 0.16
Gap in HSE06 with r²SCAN's spin–orbit change (eV): 2.51 ± 0.16
Mean electronic permittivity after the shift: 2.90 ± 0.03
Most that the missing bands could add to it, by the sum rule: 0.58
Mean permittivity with no shift: 3.19
Mean index at 589 nm: 1.722 ± 0.011
Birefringence at 589 nm without local fields: 0.522 ± 0.011
Abbe number: 27 ± 2
Energy at which absorption first reaches 1 per µm (eV): 3.41 ± 0.26
Absorption 0.5 eV above the least direct gap (1/µm): 0.0 ± 0.1
Exciton's radius in the hydrogen model (Å): 2.8 (under the model's least radius, 8; binding: no value)
Ideal solar efficiency of a 500 nm film (%): 1.1 ± 0.6
Solar limit of a perfect absorber with the same gap (%): 7.1 ± 2.0



Wall time and hardware
Rough PBE steps, only to start the orbitals (for the spectrum), in VASP at 600 eV, 54 atoms of S7 (P1), 10 k-points, 284 bands: 608 s on 16 CPU cores (AMD EPYC)
r²SCAN+rVV10, self-consistent (for the spectrum), in VASP at 600 eV, 54 atoms of S7 (P1), 10 k-points, 284 bands: 913 s on 16 CPU cores (AMD EPYC)
r²SCAN+rVV10, dielectric function at the held density (for the spectrum), in VASP at 600 eV, 54 atoms of S7 (P1), 6 k-points, 512 bands: 766 s on 16 CPU cores (AMD EPYC)
r²SCAN+rVV10, dielectric function at the held density (for the spectrum), in VASP at 600 eV, 54 atoms of S7 (P1), 10 k-points, 512 bands: 1037 s on 16 CPU cores (AMD EPYC)
r²SCAN+rVV10, dipoles at single k-points at the held density (for the spectrum), in VASP at 600 eV, 54 atoms of S7 (P1), 2 k-points, 304 bands: 466 s on 16 CPU cores (AMD EPYC)
Rough PBE steps, only to start the orbitals (for HSE06's gap), in VASP at 500 eV, 54 atoms of S7 (P1), 4 k-points, 283 bands: 204 s on 16 CPU cores (AMD EPYC)
r²SCAN, self-consistent (for HSE06's gap), in VASP at 500 eV, 54 atoms of S7 (P1), 4 k-points, 283 bands: 268 s on 16 CPU cores (AMD EPYC)
r²SCAN, continued with the band edges' points (for HSE06's gap), in VASP at 500 eV, 54 atoms of S7 (P1), 4 k-points, 283 bands: 307 s on 16 CPU cores (AMD EPYC)
HSE06, self-consistent from converged r²SCAN orbitals (for HSE06's gap), in VASP at 500 eV, 54 atoms of S7 (P1), 4 k-points, 256 bands: 4268 s on 16 CPU cores (AMD EPYC)
Rough PBE steps, only to start the orbitals (for the error bar of HSE06's gap), in VASP at 500 eV, 54 atoms of S7 (P1), 1 k-point, 284 bands: 67 s on 16 CPU cores (AMD EPYC)
r²SCAN, self-consistent (for the error bar of HSE06's gap), in VASP at 500 eV, 54 atoms of S7 (P1), 1 k-point, 284 bands: 94 s on 16 CPU cores (AMD EPYC)
r²SCAN, continued with the band edges' points (for the error bar of HSE06's gap), in VASP at 500 eV, 54 atoms of S7 (P1), 1 k-point, 284 bands: 114 s on 16 CPU cores (AMD EPYC)
HSE06, self-consistent from converged r²SCAN orbitals (for the error bar of HSE06's gap), in VASP at 500 eV, 54 atoms of S7 (P1), 1 k-point, 256 bands: 346 s on 16 CPU cores (AMD EPYC)
Rough PBE steps, only to start the orbitals (for the spin–orbit change), in VASP at 500 eV, 54 atoms of S7 (P1), 5 k-points, 283 bands: 287 s on 16 CPU cores (AMD EPYC)
r²SCAN, self-consistent (for the spin–orbit change), in VASP at 500 eV, 54 atoms of S7 (P1), 5 k-points, 283 bands: 438 s on 16 CPU cores (AMD EPYC)
r²SCAN, continued with the band edges' points (for the spin–orbit change), in VASP at 500 eV, 54 atoms of S7 (P1), 5 k-points, 284 bands: 351 s on 16 CPU cores (AMD EPYC)
Rough PBE steps, only to start the orbitals of spinors (for the spin–orbit change), in VASP at 500 eV, 54 atoms of S7 (P1), 9 k-points, 568 bands: 2251 s on 16 CPU cores (AMD EPYC)
r²SCAN with spin–orbit coupling, self-consistent (for the spin–orbit change), in VASP at 500 eV, 54 atoms of S7 (P1), 9 k-points, 568 bands: 3861 s on 16 CPU cores (AMD EPYC)
r²SCAN with spin–orbit coupling, continued with the band edges' points (for the spin–orbit change), in VASP at 500 eV, 54 atoms of S7 (P1), 9 k-points, 568 bands: 3028 s on 16 CPU cores (AMD EPYC)

Further known sources of error: the limited number of empty bands.
